# Phonons of GaCo in DFT: Ga3CoCl6

Calculated with VASP (r²SCAN+rVV10) and phonopy.

## The displacements

| Run | Atom | Displacement (Å) | Energy above the undisplaced cell (meV) | Restoring force over displacement (eV/Å²) | Electronic steps |
| --- | --- | --- | --- | --- | --- |
| 1 | Co 1 | 0.0141 0.0141 0.0000 | 1.75 | 8.866 | 53 |
| 2 | Ga 17 | 0.0141 0.0141 0.0000 | 1.80 | 10.557 | 46 |
| 3 | Co 1 | −0.0141 −0.0141 0.0000 | 1.68 | 8.840 | 49 |
| 4 | Ga 17 | −0.0141 −0.0141 0.0000 | 2.12 | 10.624 | 5 |

## The run that the report quotes

```
       N       E                     dE             d eps       ncg     rms          rms(c)
DAV:   1    -0.404598923240E+03   -0.40460E+03   -0.60028E-03 43656   0.780E-02    0.241E-01
DAV:   2    -0.404598930927E+03   -0.76869E-05   -0.23210E-04 32556   0.924E-02    0.228E-01
DAV:   3    -0.404598885717E+03    0.45209E-04   -0.97173E-06 21104   0.352E-02    0.183E-01
DAV:   4    -0.404598714780E+03    0.17094E-03   -0.11146E-05 19944   0.624E-02    0.183E-02
DAV:   5    -0.404598713807E+03    0.97301E-06   -0.48731E-06 19472   0.432E-02
   1 F= -.40459871E+03 E0= -.40456040E+03  d E =-.766215E-01  mag=     6.3511
```

```
  FREE ENERGIE OF THE ION-ELECTRON SYSTEM (eV)
  ---------------------------------------------------
  free  energy   TOTEN  =      -404.59871381 eV

  energy  without entropy=     -404.52209227  energy(sigma->0) =     -404.56040304
 POSITION                                       TOTAL-FORCE (eV/Angst)
 -----------------------------------------------------------------------------------
      0.00000      0.00000      0.00000        -0.028258     -0.028258     -0.029504
      2.84099      0.00000      0.00000         0.001241      0.002121      0.000021
      5.68197      0.00000      0.00000        -0.000790     -0.000790     -0.001475
      8.52296      0.00000      0.00000         0.000466     -0.000186      0.000027
     11.36395      2.84099      0.00000         0.002121      0.001241      0.000021
      2.84099      2.84099      0.00000        -0.025795     -0.025795      0.027319
      5.68197      2.84099      0.00000        -0.000186      0.000466      0.000027
      8.52296      2.84099      0.00000        -0.000906     -0.000906      0.000692
      5.68197      0.00000     -2.84099        -0.028258     -0.028258      0.029504
      2.84099      0.00000      2.84099         0.001241      0.002121     -0.000021
      5.68197      0.00000      2.84099        -0.000790     -0.000790      0.001475
      2.84099      0.00000     -2.84099         0.000466     -0.000186     -0.000027
      5.68197      2.84099     -2.84099         0.002121      0.001241     -0.000021
      8.52296      2.84099     -2.84099        -0.025795     -0.025795     -0.027319
      5.68197      2.84099      2.84099        -0.000186      0.000466     -0.000027
      8.52296      2.84099      2.84099        -0.000906     -0.000906     -0.000692
      7.08833      1.40635     -4.26148         0.150251      0.150251     -0.000000
      4.26148      1.42049      1.42049        -0.019410      0.001955      0.000000
      7.10247      1.42049      1.42049        -0.001505     -0.001505     -0.000000
      9.94345      1.42049      1.42049        -0.019741      0.001546     -0.000000
     12.78444      4.26148      1.42049         0.001955     -0.019410      0.000000
      9.94345      4.26148     -4.26148        -0.004938     -0.004938     -0.000000
      7.10247      4.26148      1.42049         0.001546     -0.019741     -0.000000
      9.94345      4.26148      1.42049         0.001128      0.001128     -0.000000
      7.10247      1.42049     -1.42049         0.001684      0.001684     -0.000362
      9.94345      1.42049     -1.42049        -0.001810      0.001817     -0.003085
      7.10247      1.42049      4.26148         0.001684      0.001684      0.000362
      4.26148      1.42049     -1.42049        -0.001810      0.001817      0.003085
      7.10247      4.26148     -1.42049         0.001817     -0.001810     -0.003085
      9.94345      4.26148     -1.42049        -0.004227     -0.004227     -0.000271
     12.78444      4.26148     -1.42049         0.001817     -0.001810      0.003085
      9.94345      4.26148      4.26148        -0.004227     -0.004227      0.000271
 -----------------------------------------------------------------------------------
    total drift:                               -0.000900     -0.000901      0.000507
```

## Frequencies at the wave vectors that the supercell holds, in THz

(0.500, 0.000, 0.500): 3.77 3.77 5.13 6.21 8.85 8.85

(0.250, −0.250, −0.250): 3.91 3.91 5.02 6.95 7.42 7.42

(0.500, 0.000, 0.000): 5.34 5.34 5.34 5.34 7.21 7.34

(0.500, 0.500, 0.500): 6.44 6.44 6.44 6.80 6.80 6.80
